# Searches of neighbouring compositions: BaTi4Ge8

DFT here is VASP in r²SCAN+rVV10. “The potential” is a learned interatomic potential.

BaTi3Ge5, as DFT relaxed it:
P2/c; a 7.350, b 5.009, c 9.811, α 90.0, β 90.7, γ 90.0
Ba 2f 0.500 0.941 0.250
Ti 4g 0.830 0.621 0.549
Ti 2e 0.000 0.900 0.250
Ge 4g 0.832 0.430 0.302
Ge 2b 0.500 0.500 0.500
Ge 4g 0.834 0.110 0.500
Ba has 24 neighbours at 3.30–5.01 Å; Ti has 10 or 16 neighbours at 2.49–3.83 Å; Ge has 4 or 8 neighbours at 2.49–3.57 Å.

The relaxation of BaTi3Ge5 on the coarser k-mesh, printed by the script:
step   energy/eV  volume/Å³  force/(eV/Å)  pressure/GPa  cycles
   1  -289.04847    360.996        0.1488        -0.332      14
   2  -289.07763    361.053        0.0375         0.102      16
   3   -289.0786    361.489        0.0099         0.327      13
   4  -289.07434    363.161        0.0252        -0.406      15
   5  -289.07768    362.158        0.0044        -0.169      18
   6  -289.07817     361.92        0.0035        -1.208      26
   7  -288.99407    350.358        0.0427         2.574      16
   8  -289.07426    358.205        0.0082         0.825      18
   9   -289.0782    359.705        0.0022         0.366      16
  10  -289.07887    360.883        0.0053        -0.156      18
  11  -289.07959    360.552         0.005         0.226      32
  12  -289.07899    360.734        0.0064         0.645      13
  13  -289.07912    360.862        0.0078         3.288      16
  14  -289.07836    360.893        0.0293        -0.075      18
  15  -289.07895    360.884         0.003         0.111      20
  16  -289.07894    360.883        0.0126        -0.808      39
  17  -289.07923    360.882        0.0056        -2.903      32
  18  -288.80494    360.384        0.8116        -0.033      16
  19  -289.07902    360.552        0.0024         0.203      21
  20  -289.07869    361.462        0.0024         0.633      16
  21  -288.94757    374.784        0.0142         -2.41      20
  22  -289.07103    364.185        0.0041        -0.739      17
  23  -289.07661    362.698        0.0018         0.331      14
  24  -289.07148    364.092        0.0046        -0.658      15
  25  -289.07502    363.162        0.0013        -0.515      15
  26  -289.07646     362.88        0.0062        -3.797      23
  27  -289.07656    362.712        0.0025         0.243      22
  28  -289.07634    362.774        0.0053        -0.636      22
  29  -289.07659     362.73        0.0072         2.241      16
  30  -289.06901    363.987        0.0722        -0.661      17
  31  -289.07296    363.632        0.0215        -0.823      14
  32  -289.07543    362.709        0.0465         -0.47      12
  33  -289.07655    362.474        0.0358         0.177      22
  34  -289.07639    362.681        0.0218        -0.431      17
  35  -289.07688    362.562        0.0056        -0.331      23
  36  -289.07729    362.372        0.0109         0.124      20
  37  -289.07731    362.422        0.0071         2.425      16
  38  -288.83333    369.132        0.4842        -1.634      21
  39  -289.06407    363.912        0.1222        -0.607      21
  40  -289.07292    363.255        0.0536        -0.557      14
  41  -289.07687    362.299        0.0424        -0.252      12
  42  -289.07708    362.419        0.0185        -0.332      19
  43  -289.07725    362.377        0.0175          0.53      22
  44  -289.07692    362.404        0.0212         0.153      20
  45  -289.07718    362.408        0.0065         0.141      23
  46  -289.07716    362.417        0.0025         0.172      41
  47  -289.07709    362.435        0.0059        -0.158      20
  48   -289.0771    362.427        0.0039         0.347      20
  49  -289.07447    362.709        0.0495        -0.467      18
  50  -289.07702    362.473        0.0071         -0.39      16
  51  -289.07722    362.446        0.0063         0.846      29
  52  -289.07467    362.859        0.0403        -0.356      24
  53  -289.07655    362.624        0.0116        -0.338      15
  54  -289.07685    362.554        0.0069         0.321      19
  55  -289.07677    362.571        0.0064         0.354      20
  56  -289.07615    362.816        0.0072        -0.494      18
  57  -289.07662    362.675        0.0028        -0.346      25
  58  -289.07822    362.626        0.0158          6.96      12
  59  -289.08202    362.672        0.0276        13.036      11
  60  -289.06764    362.672        0.0304        -0.417      14
  61  -289.07079    360.797        0.0067         0.129      14
  62  -289.07066    361.248        0.0012         -0.12      31
  63  -289.07075    361.035        0.0022         0.105      20
  64  -289.07067    361.133        0.0013         0.296      23
  65  -289.06398      363.8        0.0073        -0.567      18
  66   -289.0696    362.024        0.0013        -0.288      14
  67  -289.07027    361.582        0.0007         0.146      22
  68  -289.07005    361.731        0.0007        -0.149      22
  69   -289.0702    361.655        0.0023         0.588      19
  70  -289.06596    363.305        0.0118        -0.515      15
  71  -289.06846    362.528        0.0018        -0.336      15
  72  -289.07071    361.125        0.0045        -0.055      16

VASP's OSZICAR for BaTi3Ge5, on the final 7×5×4 k-mesh:
       N       E                     dE             d eps       ncg     rms          rms(c)
DAV:   1    -0.289087074172E+03   -0.28909E+03   -0.56464E+00 18840   0.199E+01    0.203E+00
DAV:   2    -0.289090613001E+03   -0.35388E-02   -0.77345E-01 19758   0.153E+01    0.184E+00
DAV:   3    -0.289085872189E+03    0.47408E-02   -0.42647E-01 21693   0.634E+00    0.194E+00
DAV:   4    -0.289080090700E+03    0.57815E-02   -0.10359E-01 24024   0.251E+00    0.185E+00
DAV:   5    -0.289082939535E+03   -0.28488E-02   -0.17422E-02 24087   0.102E+00    0.204E+00
DAV:   6    -0.289085962559E+03   -0.30230E-02   -0.23852E-02 19011   0.479E+00    0.123E+00
DAV:   7    -0.289084777372E+03    0.11852E-02   -0.10806E-02 21504   0.173E+00    0.833E-01
DAV:   8    -0.289084937180E+03   -0.15981E-03   -0.30069E-03 23700   0.546E-01    0.727E-01
DAV:   9    -0.289084756233E+03    0.18095E-03   -0.54470E-04 20739   0.390E-01    0.587E-01
DAV:  10    -0.289084360034E+03    0.39620E-03   -0.89121E-04 24078   0.846E-01    0.415E-01
DAV:  11    -0.289084411635E+03   -0.51600E-04   -0.84509E-04 20604   0.191E-01    0.389E-01
DAV:  12    -0.289084420280E+03   -0.86450E-05   -0.14464E-04 17400   0.101E-01    0.390E-01
DAV:  13    -0.289084426017E+03   -0.57370E-05   -0.13388E-05 12135   0.358E-02    0.391E-01
DAV:  14    -0.289084406815E+03    0.19201E-04   -0.22557E-06  9444   0.528E-02    0.429E-01
DAV:  15    -0.289084168559E+03    0.23826E-03   -0.32315E-04 19398   0.626E-01    0.133E-01
DAV:  16    -0.289084157354E+03    0.11206E-04   -0.82392E-05 16842   0.202E-01    0.109E-01
DAV:  17    -0.289084163721E+03   -0.63675E-05   -0.58716E-05 14709   0.558E-02    0.101E-01
DAV:  18    -0.289084164208E+03   -0.48668E-06   -0.74620E-06 10056   0.347E-02
   1 F= -.28908416E+03 E0= -.28907074E+03  d E =-.268498E-01

BaTi3Ge7, as DFT relaxed it:
P21/m; a 7.299, b 3.737, c 15.301, α 90.0, β 96.7, γ 90.0
Ba 2e 0.765 0.250 0.996
Ti 2e 0.621 0.250 0.739
Ti 2e 0.756 0.250 0.295
Ti 2e 0.295 0.750 0.476
Ge 2e 0.410 0.250 0.376
Ge 2e 0.465 0.250 0.150
Ge 2e 0.017 0.250 0.440
Ge 2e 0.294 0.250 0.834
Ge 2e 0.044 0.750 0.309
Ge 2e 0.901 0.750 0.814
Ge 2e 0.343 0.250 0.598
Ba has 11 neighbours at 3.23–4.31 Å; Ti has 12 to 14 neighbours at 2.56–3.95 Å; Ge has 6 to 9 neighbours at 2.56–3.59 Å.

The relaxation of BaTi3Ge7 on the coarser k-mesh, printed by the script:
step   energy/eV  volume/Å³  force/(eV/Å)  pressure/GPa  cycles
   1  -341.94482     415.02        0.2003        -0.364      37
   2  -341.91006    406.774        0.1765         1.285      25
   3   -341.9767    415.184        0.0389          0.41      23
   4  -341.97054    418.487        0.0833        -0.635      20
   5   -341.9784    416.535        0.0158        -0.046      15
   6  -342.02483    416.535        0.0945        -0.171      23
   7  -341.99449    408.258        0.1511         1.403      16
   8  -342.03141    414.755        0.0301         0.217      19
   9  -342.03068    414.549        0.0375         0.009      16

VASP's OSZICAR for BaTi3Ge7, on the final 9×5×3 k-mesh:
       N       E                     dE             d eps       ncg     rms          rms(c)
DAV:   1    -0.343179950669E+03   -0.34318E+03   -0.75295E+00 21296   0.262E+01    0.661E+00
DAV:   2    -0.347348643315E+03   -0.41687E+01   -0.96202E+00 21808   0.401E+01    0.197E+01
DAV:   3    -0.341655760248E+03    0.56929E+01   -0.20318E+01 22872   0.280E+01    0.331E+00
DAV:   4    -0.342039343375E+03   -0.38358E+00   -0.15078E+00 21464   0.112E+01    0.204E+00
DAV:   5    -0.342042900801E+03   -0.35574E-02   -0.43552E-01 24656   0.516E+00    0.158E+00
DAV:   6    -0.342045540596E+03   -0.26398E-02   -0.11670E-01 27120   0.244E+00    0.136E+00
DAV:   7    -0.342048112233E+03   -0.25716E-02   -0.17880E-02 24376   0.138E+00    0.105E+00
DAV:   8    -0.342058941862E+03   -0.10830E-01   -0.28768E-02 23736   0.221E+00    0.771E-01
DAV:   9    -0.342047077934E+03    0.11864E-01   -0.14674E-02 23152   0.174E+00    0.188E-01
DAV:  10    -0.342048486611E+03   -0.14087E-02   -0.78250E-03 25496   0.486E-01    0.123E-01
DAV:  11    -0.342048456818E+03    0.29793E-04   -0.11560E-03 25960   0.269E-01    0.923E-02
DAV:  12    -0.342048396423E+03    0.60395E-04   -0.23282E-04 20928   0.201E-01    0.560E-02
DAV:  13    -0.342048393530E+03    0.28927E-05   -0.14593E-04 20848   0.122E-01    0.289E-02
DAV:  14    -0.342048390918E+03    0.26125E-05   -0.31312E-05 14352   0.116E-01
   1 F= -.34204839E+03 E0= -.34203068E+03  d E =-.354312E-01

The lowest states of the two searches for BaTi3Ge6, in the potential:
group  atoms  Å³/atom  meV/atom
P21       20    19.59       0.0
P-1       20    19.47       9.1
P-1       20    19.47       9.1
Cm        20    19.75      16.4
P1        30    19.75      19.5
P-1       20    19.62      20.2
P-1       20    19.62      20.2
P1        60    19.69      22.2
P-1       20    19.76      24.2
P1        60    19.82      24.8
P-1       20    19.87      24.9
Pc        20    19.97      31.2

The lowest of them:
P21; a 7.956, b 6.274, c 8.082, α 90.0, β 103.8, γ 90.0
Ba 2a 0.345 0.271 0.948
Ti 2a 0.252 0.284 0.457
Ti 2a 0.299 0.774 0.341
Ti 2a 0.805 0.287 0.320
Ge 2a 0.529 0.483 0.350
Ge 2a 0.000 0.123 0.596
Ge 2a 0.527 0.072 0.347
Ge 2a 0.975 0.501 0.719
Ge 2a 0.919 0.934 0.843
Ge 2a 0.790 0.277 0.991
Ba has 16 neighbours at 3.16–4.08 Å; Ti has 11 to 13 neighbours at 2.55–4.08 Å; Ge has 5 to 9 neighbours at 2.53–3.57 Å.

The lowest states of the two searches for BaTi3Ge7, in the potential:
group  atoms  Å³/atom  meV/atom
P21/m     22    18.86       0.0
Pm        22    18.92       2.4
Pm        22    19.06       5.5
Pm        22    19.21       9.0
Pm        22    18.89      12.1
Pm        22    19.37      13.0
P1        44    19.30      42.5
P-1       44    19.34      42.7
P1        44    19.36      47.3
P-1       44    19.83      49.4
P1        22    18.94      52.3
P1        44    19.16      52.7

The lowest of them:
P21/m; a 7.291, b 3.738, c 15.333, α 90.0, β 96.7, γ 90.0
Ba 2e 0.764 0.250 0.993
Ti 2e 0.621 0.250 0.741
Ti 2e 0.758 0.250 0.295
Ti 2e 0.296 0.750 0.476
Ge 2e 0.411 0.250 0.375
Ge 2e 0.474 0.250 0.149
Ge 2e 0.017 0.250 0.440
Ge 2e 0.283 0.250 0.835
Ge 2e 0.044 0.750 0.309
Ge 2e 0.902 0.750 0.814
Ge 2e 0.342 0.250 0.598
Ba has 12 neighbours at 3.22–4.31 Å; Ti has 13 or 14 neighbours at 2.57–3.89 Å; Ge has 6 to 9 neighbours at 2.57–3.60 Å.

The lowest states of the two searches for BaTi4Ge7, in the potential:
group  atoms  Å³/atom  meV/atom
Pm        24    18.72       0.0
P1        48    19.27       8.3
P1        48    19.26      20.4
Amm2      12    18.70      21.7
P1        48    19.63      22.3
Imm2      24    18.70      22.3
Amm2      12    18.69      22.9
Amm2      24    18.69      22.9
P1        24    19.72      23.4
Amm2      12    18.69      23.5
Cm        24    18.69      26.0
Cm        24    18.67      28.3

The lowest of them:
Pm; a 7.257, b 3.735, c 16.676, α 90.0, β 96.3, γ 90.0
Ba 1a 0.617 0.000 0.917
Ba 1b 0.102 0.500 0.856
Ti 1b 0.473 0.500 0.323
Ti 1a 0.421 0.000 0.162
Ti 1a 0.542 0.000 0.615
Ti 1a 0.751 0.000 0.452
Ti 1b 0.965 0.500 0.322
Ti 1a 0.936 0.000 0.162
Ti 1a 0.041 0.000 0.613
Ti 1a 0.252 0.000 0.455
Ge 1b 0.574 0.500 0.742
Ge 1b 0.788 0.500 0.590
Ge 1b 0.682 0.500 0.176
Ge 1a 0.319 0.000 0.737
Ge 1a 0.712 0.000 0.294
Ge 1b 0.508 0.500 0.478
Ge 1b 0.412 0.500 0.040
Ge 1b 0.283 0.500 0.591
Ge 1b 0.186 0.500 0.191
Ge 1a 0.826 0.000 0.737
Ge 1a 0.213 0.000 0.300
Ge 1a 0.145 0.000 0.027
Ge 1b 0.007 0.500 0.478
Ge 1b 0.884 0.500 0.040
Ba has 12 neighbours at 3.26–4.20 Å; Ti has 10 to 13 neighbours at 2.56–3.63 Å; Ge has 7 to 10 neighbours at 2.56–4.06 Å.

The lowest states of the two searches for BaTi2Ge5, in the potential:
group  atoms  Å³/atom  meV/atom
C2/c      16    20.71       0.0
C2/m      16    20.66       1.9
C2/m      16    20.08       5.5
Cm         8    20.51      13.3
Cm         8    20.51      13.3
Cmcm      16    20.12      17.0
Amm2      16    20.19      17.2
Fmm2      16    20.47      18.2
Pmmn      16    20.13      18.3
Pnma      32    20.38      19.9
C2/m      16    20.50      20.4
C2/m      16    20.50      20.4

The lowest of them:
C2/c; a 8.869, b 10.504, c 7.829, α 90.0, β 114.7, γ 90.0
Ba 4e 0.500 0.517 0.250
Ti 8f 0.501 0.141 0.976
Ge 8f 0.657 0.974 0.826
Ge 4c 0.250 0.250 0.000
Ge 8f 0.249 0.795 0.154
Ba has 16 neighbours at 3.33–4.00 Å; Ti has 11 neighbours at 2.58–4.00 Å; Ge has 4 to 9 neighbours at 2.53–3.60 Å.

The lowest states of the two searches for BaTi3Ge5, in the potential:
group   atoms  Å³/atom  meV/atom
P2/c       18    20.05       0.0
C2/m        9    20.08       8.3
C2/m        9    20.08       8.3
C2/m       27    20.35      22.7
P-1        27    20.22      24.3
Cmcm       18    20.50      28.9
P-1        36    20.07      30.7
P6/mmm      9    19.88      57.7
P-1        36    20.26      61.6
Amm2        9    19.78      64.9
P-1        36    20.29      66.0
P1         54    20.26      67.5

The lowest of them:
P2/c; a 7.315, b 5.032, c 9.807, α 90.0, β 90.3, γ 90.0
Ba 2f 0.500 0.943 0.750
Ti 4g 0.831 0.625 0.048
Ti 2e 0.000 0.900 0.750
Ge 4g 0.828 0.431 0.802
Ge 2b 0.500 0.500 0.000
Ge 4g 0.831 0.114 0.002
Ba has 24 neighbours at 3.31–5.03 Å; Ti has 10 or 16 neighbours at 2.50–3.82 Å; Ge has 4 or 8 neighbours at 2.50–3.55 Å.

The lowest states of the two searches for BaTi2Ge4, in the potential:
group  atoms  Å³/atom  meV/atom
Pnma      28    21.22       0.0
C2/c      14    20.63       2.1
C2/c      14    20.63       2.1
C2/m      21    20.71      26.5
P-4m2      7    20.85      28.9
Pnma      28    21.51      32.0
Pnma      28    21.51      32.0
P-1       14    21.07      32.5
P-1       14    21.07      32.5
Cmce      14    20.79      33.7
Pnma      28    21.17      33.8
Pnma      28    21.17      33.8

The lowest of them:
Pnma; a 7.990, b 8.059, c 9.230, α 90.0, β 90.0, γ 90.0
Ba 4c 0.067 0.250 0.565
Ti 8d 0.900 0.930 0.859
Ge 4c 0.853 0.250 0.258
Ge 8d 0.726 0.032 0.629
Ge 4c 0.486 0.250 0.579
Ba has 18 neighbours at 3.30–4.34 Å; Ti has 11 neighbours at 2.66–3.98 Å; Ge has 8 neighbours at 2.64–3.75 Å.
